# Ordering by a cluster expansion and Monte Carlo: K4TaNbVSbO12

DFT here is VASP in r²SCAN+rVV10.

## The cells

The lattice of K4TaNbVSbO12 (S14, framework F1), in its primitive cell (Å, degrees and fractional coordinates), with the shared sites' fillings V 0.25, Nb 0.25, Sb 0.25, Ta 0.25
Pm-3m; a 3.949, b 3.949, c 3.949, α 90.0, β 90.0, γ 90.0
K 0.000 0.000 0.000
V/Nb/Sb/Ta 0.500 0.500 0.500
O 0.500 0.000 0.500
O 0.500 0.500 0.000
O 0.000 0.500 0.500

The last line of VASP's OSZICAR on the fine mesh, in eV for the primitive cell
S10, 60 atoms: 1 F= -.81132630E+03 E0= -.81132630E+03  d E =-.451315E-49
S14, 60 atoms: 1 F= -.81132403E+03 E0= -.81132403E+03  d E =-.496288E-49
S39, 60 atoms: 1 F= -.81131985E+03 E0= -.81131985E+03  d E =-.681175E-38
S1, 40 atoms: 1 F= -.54084303E+03 E0= -.54084303E+03  d E =-.318962E-37
O5, 40 atoms: 1 F= -.54080737E+03 E0= -.54080737E+03  d E =-.259516E-21
O6, 20 atoms: 1 F= -.27027842E+03 E0= -.27027842E+03  d E =-.493511E-27
O7, 20 atoms: 1 F= -.27025342E+03 E0= -.27025342E+03  d E =-.352527E-32
O8, 20 atoms: 1 F= -.27025138E+03 E0= -.27025138E+03  d E =-.134066E-16
O9, 40 atoms: 1 F= -.54046802E+03 E0= -.54046802E+03  d E =-.253508E-23
O10, 40 atoms: 1 F= -.54046446E+03 E0= -.54046446E+03  d E =-.287776E-22
O11, 40 atoms: 1 F= -.54045430E+03 E0= -.54045430E+03  d E =-.101775E-51
O12, 40 atoms: 1 F= -.54044558E+03 E0= -.54044558E+03  d E =-.819041E-58
O13, 40 atoms: 1 F= -.54044395E+03 E0= -.54044395E+03  d E =-.642838E-15
O14, 20 atoms: 1 F= -.27020728E+03 E0= -.27020728E+03  d E =-.556615E-42
O15, 20 atoms: 1 F= -.27019675E+03 E0= -.27019675E+03  d E =-.788126E-52
O16, 20 atoms: 1 F= -.27019059E+03 E0= -.27019059E+03  d E =-.129033E-16
O17, 20 atoms: 1 F= -.27018610E+03 E0= -.27018610E+03  d E =-.211997E-72
O18, 40 atoms: 1 F= -.54035119E+03 E0= -.54035119E+03  d E =-.742236E-29
O19, 40 atoms: 1 F= -.54032977E+03 E0= -.54032977E+03  d E =-.457674E-25
O20, 40 atoms: 1 F= -.54029193E+03 E0= -.54029193E+03  d E =-.359417E-74
O21, 20 atoms: 1 F= -.27014245E+03 E0= -.27014245E+03  d E =-.503698E-15
O22, 40 atoms: 1 F= -.54027791E+03 E0= -.54027791E+03  d E =-.286639E-18
O23, 20 atoms: 1 F= -.27013447E+03 E0= -.27013447E+03  d E =-.160741E-71
O24, 20 atoms: 1 F= -.27013337E+03 E0= -.27013337E+03  d E =-.288563E-69
O25, 40 atoms: 1 F= -.54025017E+03 E0= -.54025017E+03  d E =-.922571E-11
O26, 40 atoms: 1 F= -.54024353E+03 E0= -.54024353E+03  d E =-.202640E-13
O27, 40 atoms: 1 F= -.54021718E+03 E0= -.54021718E+03  d E =-.337047E-70
O28, 40 atoms: 1 F= -.54015630E+03 E0= -.54015630E+03  d E =-.167058E-14
O29, 20 atoms: 1 F= -.27007452E+03 E0= -.27007452E+03  d E =-.208012E-72
O30, 20 atoms: 1 F= -.27003653E+03 E0= -.27003653E+03  d E =-.143750E-13
O31, 20 atoms: 1 F= -.27002124E+03 E0= -.27002124E+03  d E =-.117851E-39
O32, 20 atoms: 1 F= -.27001704E+03 E0= -.27001704E+03  d E =-.187582E-12
O33, 20 atoms: 1 F= -.27000786E+03 E0= -.27000786E+03  d E =-.186237E-17
O34, 20 atoms: 1 F= -.26999472E+03 E0= -.26999472E+03  d E =-.884415E-16
O35, 40 atoms: 1 F= -.53997581E+03 E0= -.53997581E+03  d E =-.174970E-14
F1-SQS, 40 atoms: 1 F= -.53992433E+03 E0= -.53992433E+03  d E =-.199191E-11
O37, 20 atoms: 1 F= -.26995771E+03 E0= -.26995771E+03  d E =-.279061E-32
O38, 20 atoms: 1 F= -.26994816E+03 E0= -.26994816E+03  d E =-.405407E-42
O39, 20 atoms: 1 F= -.26990771E+03 E0= -.26990771E+03  d E =-.102434E-39
O40, 20 atoms: 1 F= -.26989240E+03 E0= -.26989240E+03  d E =-.154453E-69
O41, 20 atoms: 1 F= -.26983860E+03 E0= -.26983860E+03  d E =-.833543E-14
O42, 40 atoms: 1 F= -.53952481E+03 E0= -.53952481E+03  d E =-.177542E-13
O43, 20 atoms: 1 F= -.26971072E+03 E0= -.26971072E+03  d E =-.243032E-36
O44, 20 atoms: 1 F= -.26970965E+03 E0= -.26970965E+03  d E =-.994317E-17

Orderings in DFT, in meV per atom from the lowest. Those without an earlier name are named O with their rank
| Ordering | Atoms | Space group | Volume (Å³/atom) | Gap in r²SCAN+rVV10 (eV) | DFT | Predicted with it left out |
| --- | --- | --- | --- | --- | --- | --- |
| S10 | 60 | P1 | 12.35 | 2.556 | 0.00 | 0.27 |
| S14 | 60 | Cm | 12.35 | 2.568 | 0.04 | 0.25 |
| S39 | 60 | Cm | 12.35 | 2.588 | 0.11 | 2.10 |
| S1 | 40 | Pm | 12.39 | 2.505 | 1.03 | 2.84 |
| O5 | 40 | P1 | 12.36 | 2.385 | 1.92 | 0.98 |
| O6 | 20 | P1 | 12.41 | 2.587 | 8.18 | 6.18 |
| O7 | 20 | Pm | 12.41 | 2.486 | 9.43 | 9.09 |
| O8 | 20 | Cm | 12.41 | 1.763 | 9.54 | 11.08 |
| O9 | 40 | Cc | 12.34 | 2.336 | 10.40 | 12.16 |
| O10 | 40 | P1 | 12.44 | 2.426 | 10.49 | 9.30 |
| O11 | 40 | C2 | 12.40 | 2.440 | 10.75 | 8.39 |
| O12 | 40 | P1 | 12.39 | 2.376 | 10.97 | 9.36 |
| O13 | 40 | P1 | 12.41 | 2.422 | 11.01 | 12.30 |
| O14 | 20 | P1 | 12.37 | 2.169 | 11.74 | 14.15 |
| O15 | 20 | Cm | 12.42 | 1.562 | 12.27 | 12.12 |
| O16 | 20 | P1 | 12.42 | 1.598 | 12.58 | 13.15 |
| O17 | 20 | Pm | 12.40 | 2.327 | 12.80 | 13.70 |
| O18 | 40 | P1 | 12.32 | 1.949 | 13.33 | 11.66 |
| O19 | 40 | P1 | 12.37 | 2.164 | 13.86 | 17.63 |
| O20 | 40 | C2 | 12.39 | 2.316 | 14.81 | 14.32 |
| O21 | 20 | P1 | 12.32 | 2.026 | 14.98 | 14.68 |
| O22 | 40 | P1 | 12.31 | 1.990 | 15.16 | 15.07 |
| O23 | 20 | Cm | 12.34 | 2.304 | 15.38 | 16.38 |
| O24 | 20 | P1 | 12.36 | 2.135 | 15.44 | 17.08 |
| O25 | 40 | P1 | 12.30 | 1.909 | 15.85 | 16.64 |
| O26 | 40 | Pm | 12.43 | 2.259 | 16.02 | 10.87 |
| O27 | 40 | P1 | 12.36 | 2.054 | 16.68 | 13.72 |
| O28 | 40 | Cc | 12.36 | 2.178 | 18.20 | 16.42 |
| O29 | 20 | Pm | 12.40 | 2.026 | 18.38 | 18.11 |
| O30 | 20 | P1 | 12.32 | 2.012 | 20.28 | 20.23 |
| O31 | 20 | P1 | 12.30 | 1.791 | 21.04 | 21.11 |
| O32 | 20 | Pmm2 | 12.36 | 2.247 | 21.25 | 21.84 |
| O33 | 20 | Pm | 12.39 | 2.007 | 21.71 | 21.83 |
| O34 | 20 | Cm | 12.38 | 2.276 | 22.37 | 22.96 |
| O35 | 40 | Cm | 12.33 | 2.127 | 22.71 | 23.67 |
| F1-SQS | 40 | P1 | 12.39 | 2.165 | 24.00 | 22.19 |
| O37 | 20 | Cm | 12.32 | 2.192 | 24.22 | 23.56 |
| O38 | 20 | P1 | 12.31 | 1.850 | 24.70 | 25.27 |
| O39 | 20 | Cm | 12.32 | 1.794 | 26.72 | 26.67 |
| O40 | 20 | P1 | 12.34 | 2.146 | 27.49 | 28.64 |
| O41 | 20 | Pmm2 | 12.33 | 2.156 | 30.18 | 30.32 |
| O42 | 40 | Pm | 12.28 | 1.599 | 33.98 | 32.51 |
| O43 | 20 | P1 | 12.29 | 1.821 | 36.57 | 35.27 |
| O44 | 20 | P4mm | 12.31 | 1.555 | 36.62 | 35.70 |

## The lowest new orderings as DFT relaxed them

O5: a 5.651, b 5.618, c 16.072, α 100.1, β 100.1, γ 89.9
K 0.502 0.501 0.998
Ta 0.560 0.062 0.125
O 0.820 0.316 0.125
O 0.320 0.316 0.125
O 0.506 0.002 0.998
K 0.002 0.001 0.998
Nb 0.060 0.562 0.125
O 0.320 0.816 0.125
O 0.820 0.817 0.125
O 0.004 0.502 0.998
K 0.629 0.628 0.253
Nb 0.693 0.193 0.381
O 0.943 0.444 0.380
O 0.443 0.441 0.380
O 0.633 0.130 0.253
K 0.129 0.128 0.253
Sb 0.194 0.693 0.381
O 0.445 0.943 0.380
O 0.944 0.942 0.380
O 0.132 0.629 0.253
K 0.745 0.755 0.506
V 0.759 0.315 0.626
O 0.076 0.582 0.625
O 0.576 0.549 0.626
O 0.765 0.257 0.509
K 0.245 0.255 0.506
V 0.258 0.815 0.625
O 0.576 0.082 0.626
O 0.075 0.049 0.625
O 0.271 0.756 0.508
K 0.864 0.875 0.745
Sb 0.939 0.437 0.870
O 0.190 0.689 0.871
O 0.689 0.687 0.870
O 0.889 0.374 0.743
K 0.365 0.375 0.745
Ta 0.438 0.937 0.870
O 0.689 0.188 0.870
O 0.190 0.187 0.871
O 0.382 0.874 0.742
Energy 1.92 meV per atom.

O6: a 3.977, b 7.881, c 7.918, α 90.1, β 90.2, γ 89.8
K 0.993 0.501 0.500
Ta 0.501 0.236 0.249
O 0.004 0.257 0.249
O 0.502 0.253 0.497
O 0.507 0.515 0.246
K 0.998 0.501 0.006
Sb 0.502 0.251 0.748
O 0.002 0.250 0.749
O 0.502 0.254 0.999
O 0.502 0.502 0.746
K 0.998 0.994 0.499
V 0.449 0.734 0.267
O 0.033 0.751 0.248
O 0.506 0.752 0.482
O 0.509 0.999 0.246
K 0.000 0.996 0.005
Nb 0.497 0.751 0.768
O 0.005 0.751 0.743
O 0.509 0.753 0.999
O 0.503 0.001 0.746
Energy 8.18 meV per atom.

O7: a 5.616, b 5.590, c 7.907, α 90.0, β 89.9, γ 90.0
K 0.004 1.000 0.998
Sb 0.498 1.000 0.247
O 0.491 1.000 0.996
O 0.247 0.251 0.245
O 0.247 0.748 0.245
K 0.005 1.000 0.505
Nb 0.534 1.000 0.748
O 0.491 1.000 0.498
O 0.231 0.263 0.748
O 0.231 0.736 0.748
K 0.509 0.500 0.998
Ta 0.999 0.500 0.266
O 0.996 0.500 0.984
O 0.749 0.750 0.245
O 0.749 0.249 0.245
K 0.503 0.500 0.505
V 0.037 0.500 0.768
O 0.995 0.500 0.500
O 0.745 0.748 0.748
O 0.745 0.251 0.748
Energy 9.43 meV per atom.

O8: a 4.000, b 4.000, c 15.516, α 90.0, β 90.0, γ 89.6
K 0.011 0.011 0.995
Ta 0.505 0.505 0.120
O 0.494 0.993 0.120
O 0.487 0.487 0.993
O 0.993 0.494 0.120
K 0.997 0.997 0.249
Sb 0.494 0.494 0.375
O 0.495 0.994 0.375
O 0.493 0.493 0.248
O 0.994 0.495 0.375
K 1.000 1.000 0.502
Nb 0.517 0.517 0.630
O 0.489 0.989 0.630
O 0.492 0.492 0.502
O 0.989 0.489 0.630
K 0.014 0.014 0.756
V 0.557 0.557 0.875
O 0.506 0.971 0.875
O 0.486 0.486 0.758
O 0.971 0.506 0.875
Energy 9.54 meV per atom.

O9: a 7.936, b 7.969, c 8.755, α 89.9, β 117.0, γ 90.2
K 0.998 0.998 0.003
Ta 0.359 0.249 0.249
O 0.382 0.997 0.250
O 0.255 0.247 0.997
O 0.126 0.245 0.249
K 0.998 0.499 0.004
Ta 0.360 0.749 0.251
O 0.382 0.497 0.250
O 0.255 0.747 0.999
O 0.127 0.745 0.250
K 0.501 0.000 0.002
V 0.857 0.276 0.250
O 0.874 0.982 0.249
O 0.760 0.244 0.012
O 0.641 0.247 0.249
K 0.749 0.002 0.498
Sb 0.124 0.247 0.744
O 0.124 0.996 0.745
O 0.999 0.242 0.489
O 0.878 0.247 0.751
K 0.501 0.502 0.002
V 0.857 0.776 0.250
O 0.874 0.482 0.250
O 0.760 0.742 0.010
O 0.641 0.747 0.250
K 0.749 0.500 0.498
Nb 0.124 0.747 0.744
O 0.123 0.497 0.744
O 0.997 0.744 0.487
O 0.879 0.748 0.751
K 0.245 0.999 0.496
Nb 0.629 0.247 0.755
O 0.629 0.997 0.756
O 0.506 0.247 0.500
O 0.377 0.248 0.749
K 0.244 0.498 0.496
Sb 0.630 0.747 0.756
O 0.629 0.496 0.755
O 0.508 0.747 0.503
O 0.377 0.747 0.749
Energy 10.40 meV per atom.

O10: a 5.618, b 7.908, c 11.878, α 109.4, β 90.0, γ 90.0
K 0.006 0.001 0.000
Nb 0.522 0.252 0.001
O 0.753 0.315 0.127
O 0.742 0.189 0.876
O 0.498 0.002 0.001
K 0.006 0.497 0.000
Sb 0.507 0.751 0.000
O 0.751 0.813 0.127
O 0.754 0.692 0.875
O 0.497 0.500 0.998
K 0.011 0.249 0.504
Nb 0.505 0.521 0.501
O 0.754 0.565 0.626
O 0.754 0.437 0.377
O 0.495 0.235 0.499
K 0.507 0.365 0.746
Ta 0.004 0.609 0.752
O 0.253 0.691 0.876
O 0.254 0.564 0.627
O 0.993 0.374 0.752
K 0.505 0.128 0.252
Sb 0.008 0.377 0.253
O 0.254 0.436 0.377
O 0.249 0.315 0.126
O 0.999 0.125 0.252
K 0.006 0.762 0.505
V 0.537 0.017 0.494
O 0.715 0.054 0.614
O 0.742 0.942 0.378
O 0.494 0.753 0.500
K 0.510 0.879 0.749
V 0.039 0.111 0.756
O 0.238 0.185 0.872
O 0.216 0.071 0.636
O 0.994 0.891 0.752
K 0.505 0.629 0.252
Ta 0.019 0.876 0.251
O 0.246 0.937 0.377
O 0.253 0.813 0.125
O 0.997 0.628 0.254
Energy 10.49 meV per atom.

O11: a 5.655, b 8.760, c 11.243, α 108.7, β 90.0, γ 108.8
K 0.246 0.505 0.127
Nb 0.593 0.255 0.065
O 0.758 0.504 0.128
O 0.381 0.253 0.190
O 0.378 0.252 0.939
K 0.242 0.494 0.621
V 0.582 0.248 0.568
O 0.756 0.490 0.624
O 0.388 0.251 0.683
O 0.408 0.251 0.450
K 0.743 0.497 0.377
V 0.087 0.257 0.309
O 0.260 0.494 0.371
O 0.909 0.253 0.427
O 0.889 0.253 0.194
K 0.500 0.010 0.257
Ta 0.884 0.762 0.191
O 0.018 0.014 0.253
O 0.632 0.758 0.315
O 0.632 0.755 0.066
K 0.746 0.501 0.876
Nb 0.090 0.249 0.812
O 0.259 0.502 0.876
O 0.877 0.252 0.938
O 0.880 0.252 0.687
K 0.494 1.000 0.749
Ta 0.874 0.742 0.686
O 0.006 1.000 0.749
O 0.629 0.749 0.812
O 0.626 0.746 0.562
K 0.998 0.007 0.500
Sb 0.379 0.752 0.439
O 0.518 0.010 0.506
O 0.127 0.748 0.562
O 0.132 0.756 0.315
K 0.997 0.003 0.001
Sb 0.379 0.752 0.939
O 0.510 0.002 0.001
O 0.129 0.754 0.064
O 0.128 0.751 0.813
Energy 10.75 meV per atom.

O12: a 7.949, b 7.843, c 8.904, α 90.1, β 116.8, γ 89.9
K 0.248 0.504 0.495
Ta 0.875 0.263 0.253
O 0.001 0.247 0.504
O 0.873 0.503 0.255
O 0.124 0.248 0.253
K 0.248 0.998 0.496
V 0.892 0.765 0.233
O 0.996 0.748 0.502
O 0.873 0.987 0.256
O 0.110 0.751 0.253
K 0.746 0.503 0.495
Sb 0.375 0.250 0.253
O 0.500 0.249 0.503
O 0.372 0.508 0.256
O 0.624 0.247 0.253
K 0.747 0.998 0.495
V 0.391 0.751 0.233
O 0.498 0.750 0.503
O 0.373 0.991 0.256
O 0.609 0.749 0.253
K 0.502 0.504 0.003
Sb 0.126 0.249 0.753
O 0.251 0.250 0.004
O 0.126 0.500 0.756
O 0.376 0.250 0.753
K 0.504 0.998 0.003
Nb 0.116 0.750 0.732
O 0.258 0.750 0.020
O 0.127 0.999 0.756
O 0.377 0.750 0.758
K 0.004 0.506 0.004
Ta 0.626 0.250 0.753
O 0.752 0.248 0.005
O 0.628 0.500 0.760
O 0.875 0.250 0.753
K 0.004 0.998 0.002
Nb 0.617 0.750 0.733
O 0.758 0.749 0.021
O 0.628 0.999 0.759
O 0.878 0.750 0.759
Energy 10.97 meV per atom.

O13: a 5.604, b 9.699, c 9.698, α 109.7, β 90.1, γ 89.9
K 0.999 0.996 0.002
Sb 0.004 0.375 0.123
O 0.255 0.251 0.996
O 0.754 0.251 0.997
O 0.012 0.249 0.247
K 0.498 0.001 0.498
V 0.465 0.367 0.634
O 0.757 0.251 0.498
O 0.272 0.258 0.505
O 0.505 0.260 0.740
K 0.993 0.250 0.748
Ta 0.973 0.625 0.873
O 0.266 0.496 0.743
O 0.755 0.500 0.746
O 0.010 0.501 0.997
K 0.499 0.499 0.997
V 0.469 0.862 0.132
O 0.755 0.752 0.999
O 0.270 0.754 0.003
O 0.505 0.755 0.241
K 0.498 0.246 0.252
Ta 0.503 0.615 0.382
O 0.754 0.501 0.247
O 0.255 0.502 0.247
O 0.506 0.499 0.499
K 0.998 0.496 0.501
Sb 0.004 0.875 0.622
O 0.255 0.751 0.496
O 0.754 0.751 0.496
O 0.011 0.750 0.748
K 0.499 0.746 0.751
Nb 0.503 0.114 0.883
O 0.754 0.001 0.746
O 0.255 0.002 0.747
O 0.506 0.999 0.998
K 0.994 0.750 0.248
Nb 0.970 0.125 0.373
O 0.275 0.992 0.240
O 0.758 0.999 0.246
O 0.012 0.001 0.496
Energy 11.01 meV per atom.

O14: a 3.992, b 7.951, c 8.749, α 117.0, β 90.1, γ 89.7
K 0.008 0.251 0.498
Nb 0.509 0.394 0.250
O 0.997 0.370 0.251
O 0.500 0.108 0.250
O 0.497 0.497 0.501
K 0.003 0.753 0.497
V 0.557 0.896 0.250
O 0.969 0.876 0.249
O 0.496 0.624 0.250
O 0.489 0.990 0.489
K 0.008 0.004 0.003
Sb 0.498 0.121 0.744
O 0.998 0.122 0.745
O 0.499 0.873 0.749
O 0.497 0.244 0.997
K 0.004 0.505 0.003
Ta 0.504 0.628 0.756
O 0.998 0.628 0.756
O 0.499 0.374 0.750
O 0.492 0.753 0.012
Energy 11.74 meV per atom.

O15: a 4.000, b 4.000, c 15.526, α 90.0, β 90.0, γ 89.6
K 0.003 0.003 0.003
Sb 0.505 0.505 0.130
O 0.006 0.503 0.130
O 0.503 0.006 0.130
O 0.506 0.506 0.003
K 0.992 0.992 0.254
V 0.444 0.444 0.374
O 0.030 0.495 0.375
O 0.495 0.030 0.375
O 0.516 0.516 0.257
K 0.986 0.986 0.494
Nb 0.481 0.481 0.620
O 0.010 0.509 0.620
O 0.509 0.010 0.620
O 0.514 0.514 0.492
K 0.997 0.997 0.748
Ta 0.497 0.497 0.875
O 0.007 0.507 0.875
O 0.507 0.007 0.875
O 0.507 0.507 0.748
Energy 12.27 meV per atom.

O16: a 4.001, b 3.996, c 15.532, α 90.0, β 90.0, γ 90.3
K 0.000 0.006 0.004
Sb 0.495 0.502 0.131
O 0.497 0.003 0.130
O 0.493 0.501 0.004
O 0.994 0.501 0.130
K 0.008 0.989 0.255
V 0.557 0.441 0.375
O 0.506 0.027 0.375
O 0.484 0.513 0.258
O 0.971 0.492 0.375
K 0.013 0.986 0.494
Ta 0.509 0.492 0.620
O 0.496 0.003 0.620
O 0.488 0.509 0.492
O 0.994 0.502 0.620
K 0.004 0.003 0.748
Nb 0.518 0.521 0.876
O 0.489 0.995 0.875
O 0.493 0.501 0.748
O 0.989 0.493 0.875
Energy 12.58 meV per atom.

O17: a 5.592, b 5.575, c 7.953, α 90.0, β 89.9, γ 90.0
K 0.498 0.000 0.501
Nb 0.501 0.500 0.229
O 0.752 0.250 0.254
O 0.253 0.251 0.254
O 0.503 0.500 0.518
K 0.992 0.500 0.501
Sb 0.003 0.000 0.252
O 0.253 0.749 0.254
O 0.752 0.750 0.254
O 0.009 0.000 0.504
K 0.498 0.000 0.994
V 0.468 0.500 0.729
O 0.755 0.253 0.752
O 0.269 0.262 0.752
O 0.505 0.500 0.001
K 0.998 0.500 0.993
Ta 0.973 0.000 0.751
O 0.269 0.738 0.752
O 0.755 0.747 0.752
O 0.010 0.000 0.001
Energy 12.80 meV per atom.

O18: a 7.895, b 7.982, c 8.757, α 89.9, β 63.2, γ 89.9
K 0.999 0.996 0.995
Ta 0.124 0.247 0.256
O 0.123 0.999 0.256
O 0.255 0.249 0.001
O 0.879 0.249 0.249
K 1.000 0.498 0.996
Ta 0.123 0.747 0.253
O 0.124 0.499 0.256
O 0.252 0.749 0.000
O 0.877 0.749 0.251
K 0.502 0.996 0.997
Sb 0.631 0.248 0.244
O 0.629 0.999 0.245
O 0.762 0.254 0.989
O 0.377 0.249 0.250
K 0.247 0.995 0.504
Nb 0.358 0.248 0.750
O 0.377 0.999 0.752
O 0.507 0.248 0.498
O 0.126 0.251 0.750
K 0.504 0.495 0.996
Nb 0.630 0.748 0.240
O 0.629 0.498 0.246
O 0.753 0.751 0.995
O 0.374 0.749 0.252
K 0.249 0.498 0.502
Sb 0.374 0.748 0.749
O 0.378 0.499 0.752
O 0.502 0.749 0.501
O 0.115 0.751 0.752
K 0.748 0.994 0.502
V 0.858 0.220 0.750
O 0.874 0.014 0.750
O 0.999 0.252 0.512
O 0.642 0.249 0.749
K 0.748 0.496 0.502
V 0.876 0.721 0.743
O 0.877 0.515 0.748
O 0.996 0.751 0.510
O 0.637 0.750 0.752
Energy 13.33 meV per atom.

O19: a 7.991, b 7.940, c 9.626, α 114.5, β 114.7, γ 89.7
K 0.001 0.996 0.003
Nb 0.373 0.354 0.250
O 0.379 0.124 0.249
O 0.250 0.251 0.997
O 0.127 0.379 0.250
K 0.999 0.497 0.002
V 0.348 0.854 0.251
O 0.377 0.640 0.250
O 0.261 0.758 0.012
O 0.142 0.872 0.249
K 0.501 0.995 0.003
Ta 0.873 0.356 0.249
O 0.878 0.123 0.249
O 0.751 0.252 0.997
O 0.628 0.379 0.250
K 0.498 0.498 0.002
V 0.848 0.854 0.250
O 0.877 0.638 0.249
O 0.761 0.757 0.012
O 0.642 0.871 0.249
K 0.746 0.745 0.498
Sb 0.124 0.121 0.744
O 0.127 0.875 0.750
O 0.001 0.997 0.489
O 0.875 0.121 0.745
K 0.749 0.242 0.497
Nb 0.124 0.627 0.757
O 0.126 0.374 0.749
O 0.003 0.503 0.501
O 0.881 0.626 0.755
K 0.246 0.745 0.498
Sb 0.624 0.121 0.744
O 0.627 0.874 0.750
O 0.501 0.998 0.489
O 0.375 0.121 0.745
K 0.247 0.242 0.497
Ta 0.624 0.627 0.756
O 0.626 0.375 0.749
O 0.504 0.503 0.501
O 0.381 0.627 0.755
Energy 13.86 meV per atom.

O20: a 5.645, b 8.770, c 11.238, α 108.7, β 90.0, γ 108.8
K 0.003 0.750 0.438
Sb 0.622 0.000 0.500
O 0.492 0.750 0.437
O 0.872 0.000 0.625
O 0.872 1.000 0.375
K 0.758 0.259 0.819
V 0.416 0.507 0.867
O 0.243 0.261 0.813
O 0.585 0.500 0.986
O 0.615 0.501 0.753
K 0.253 0.250 0.562
Ta 0.906 0.504 0.626
O 0.742 0.250 0.563
O 0.121 0.499 0.752
O 0.127 0.500 0.500
K 0.002 0.745 0.938
Sb 0.621 0.000 0.000
O 0.483 0.742 0.931
O 0.868 0.996 0.123
O 0.873 0.004 0.877
K 0.506 0.754 0.689
Nb 0.128 0.012 0.753
O 0.996 0.751 0.690
O 0.375 0.007 0.877
O 0.372 0.003 0.627
K 0.752 0.246 0.311
Ta 0.402 0.496 0.374
O 0.245 0.249 0.310
O 0.627 0.500 0.500
O 0.622 0.501 0.248
K 0.257 0.255 0.062
V 0.909 0.493 0.133
O 0.741 0.258 0.069
O 0.114 0.499 0.247
O 0.085 0.500 0.014
K 0.499 0.741 0.181
Nb 0.116 0.988 0.247
O 0.983 0.739 0.187
O 0.369 0.997 0.373
O 0.369 0.993 0.123
Energy 14.81 meV per atom.

## Every temperature

Canonical Monte Carlo (mchammer), cooling 16 boxes of 12×12×12 cells with 1728 shared sites, for about 108 kept sweeps at each temperature. Energies are from the lowest ordering in DFT, and ± is the standard error over the boxes. Vibrations are left out. The random limit has 23.82 meV per atom (± 0.80 over refits, in its height over the lowest ordering's fitted energy), and an entropy of 0.2773 k per atom, from which the rest is integrated. Its error grows on cooling, and can take it below zero
| T (K) | Energy (meV/atom) | Heat capacity (k per shared site) | Entropy (k/atom) | Free energy (meV/atom) |
| --- | --- | --- | --- | --- |
| 40000 | 23.12 ± 0.01 | 0.001 ± 0.000 | 0.2772 | −932.22 |
| 16000 | 22.18 ± 0.01 | 0.006 ± 0.000 | 0.2767 | −359.30 |
| 9000 | 20.89 ± 0.02 | 0.019 ± 0.001 | 0.2754 | −192.69 |
| 6000 | 19.32 ± 0.01 | 0.053 ± 0.003 | 0.2729 | −121.76 |
| 4000 | 16.14 ± 0.05 | 0.163 ± 0.010 | 0.2652 | −75.26 |
| 3000 | 8.30 ± 0.10 | 0.472 ± 0.036 | 0.2386 | −53.39 |
| 2400 | 2.48 ± 0.08 | 0.391 ± 0.029 | 0.2133 | −41.63 |
| 2000 | −0.49 ± 0.05 | 0.340 ± 0.024 | 0.1975 | −34.53 |
| 1700 | −2.43 ± 0.05 | 0.297 ± 0.025 | 0.1853 | −29.57 |
| 1450 | −3.65 ± 0.06 | 0.243 ± 0.013 | 0.1762 | −25.67 |
| 1200 | −4.97 ± 0.04 | 0.238 ± 0.016 | 0.1646 | −21.99 |
| 1050 | −5.72 ± 0.04 | 0.249 ± 0.017 | 0.1568 | −19.90 |
| 900 | −6.53 ± 0.04 | 0.313 ± 0.025 | 0.1470 | −17.94 |
| 780 | −7.30 ± 0.03 | 0.372 ± 0.025 | 0.1363 | −16.47 |
| 680 | −8.19 ± 0.03 | 0.434 ± 0.047 | 0.1221 | −15.35 |
| 652 | −8.43 ± 0.02 | 0.384 ± 0.025 | 0.1180 | −15.06 |
| 626 | −8.65 ± 0.02 | 0.413 ± 0.026 | 0.1139 | −14.80 |
| 600 | −8.85 ± 0.01 | 0.399 ± 0.029 | 0.1102 | −14.55 |
| 574 | −9.02 ± 0.02 | 0.387 ± 0.021 | 0.1068 | −14.31 |
| 548 | −9.20 ± 0.02 | 0.338 ± 0.010 | 0.1032 | −14.07 |
| 520 | −9.40 ± 0.02 | 0.347 ± 0.022 | 0.0989 | −13.83 |
| 495 | −9.57 ± 0.02 | 0.346 ± 0.017 | 0.0949 | −13.62 |
| 469 | −9.75 ± 0.03 | 0.329 ± 0.019 | 0.0905 | −13.41 |
| 450 | −9.87 ± 0.03 | 0.311 ± 0.015 | 0.0875 | −13.26 |
| 417 | −10.08 ± 0.03 | 0.308 ± 0.020 | 0.0820 | −13.02 |
| 390 | −10.23 ± 0.03 | 0.308 ± 0.028 | 0.0775 | −12.84 |
| 340 | −10.51 ± 0.03 | 0.182 ± 0.019 | 0.0685 | −12.52 |
| 300 | −10.70 ± 0.04 | 0.173 ± 0.017 | 0.0618 | −12.30 |
| 260 | −10.87 ± 0.04 | 0.156 ± 0.018 | 0.0544 | −12.09 |
| 225 | −11.05 ± 0.03 | 0.140 ± 0.016 | 0.0462 | −11.94 |
| 195 | −11.16 ± 0.03 | 0.107 ± 0.016 | 0.0399 | −11.83 |
| 170 | −11.24 ± 0.03 | 0.097 ± 0.009 | 0.0346 | −11.75 |
| 145 | −11.33 ± 0.03 | 0.073 ± 0.008 | 0.0283 | −11.68 |
| 125 | −11.37 ± 0.03 | 0.077 ± 0.012 | 0.0243 | −11.64 |
| 105 | −11.41 ± 0.03 | 0.058 ± 0.016 | 0.0203 | −11.60 |
| 90 | −11.44 ± 0.03 | 0.048 ± 0.010 | 0.0167 | −11.57 |
| 75 | −11.46 ± 0.03 | 0.036 ± 0.006 | 0.0142 | −11.55 |
| 62 | −11.48 ± 0.03 | 0.021 ± 0.003 | 0.0115 | −11.54 |
| 50 | −11.49 ± 0.03 | 0.018 ± 0.005 | 0.0096 | −11.53 |
| 40 | −11.49 ± 0.03 | 0.011 ± 0.002 | 0.0078 | −11.52 |

Order of V/Nb/Sb/Ta in those boxes. α is the Warren–Cowley parameter of a shell, with its number of neighbours: negative where unlike neighbours are commoner than by chance. The strongest wave's share of the occupations' variance, and the correlation beyond a quarter of the box along each axis (a root mean square), are near 0 without long-range order
| T (K) | α at 3.95 Å (6) | α at 5.59 Å (12) | α at 6.84 Å (8) | α at 7.90 Å (6) | α at 8.83 Å (24) | Strongest wave | Far along a | Far along b | Far along c |
| --- | --- | --- | --- | --- | --- | --- | --- | --- | --- |
| 40000 | 0.002 | 0.000 | −0.001 | 0.000 | −0.001 | 0.004 | 0.02 | 0.01 | 0.02 |
| 16000 | 0.007 | 0.000 | 0.000 | 0.001 | 0.000 | 0.005 | 0.01 | 0.01 | 0.01 |
| 9000 | 0.014 | 0.002 | 0.001 | 0.006 | 0.001 | 0.005 | 0.01 | 0.01 | 0.02 |
| 6000 | 0.022 | 0.007 | 0.005 | 0.010 | 0.003 | 0.005 | 0.01 | 0.02 | 0.01 |
| 4000 | 0.044 | 0.027 | 0.019 | 0.027 | 0.014 | 0.008 | 0.02 | 0.02 | 0.02 |
| 3000 | 0.106 | 0.104 | 0.093 | 0.094 | 0.078 | 0.045 | 0.04 | 0.05 | 0.05 |
| 2400 | 0.153 | 0.164 | 0.150 | 0.147 | 0.127 | 0.077 | 0.08 | 0.09 | 0.09 |
| 2000 | 0.175 | 0.197 | 0.175 | 0.174 | 0.150 | 0.092 | 0.09 | 0.11 | 0.12 |
| 1700 | 0.186 | 0.217 | 0.190 | 0.194 | 0.164 | 0.099 | 0.10 | 0.12 | 0.14 |
| 1450 | 0.191 | 0.233 | 0.197 | 0.209 | 0.170 | 0.104 | 0.11 | 0.13 | 0.15 |
| 1200 | 0.193 | 0.252 | 0.200 | 0.227 | 0.175 | 0.110 | 0.12 | 0.14 | 0.17 |
| 1050 | 0.194 | 0.267 | 0.199 | 0.239 | 0.176 | 0.114 | 0.12 | 0.14 | 0.17 |
| 900 | 0.191 | 0.287 | 0.195 | 0.257 | 0.171 | 0.116 | 0.12 | 0.15 | 0.18 |
| 780 | 0.189 | 0.314 | 0.183 | 0.284 | 0.158 | 0.121 | 0.13 | 0.16 | 0.19 |
| 680 | 0.184 | 0.353 | 0.154 | 0.330 | 0.128 | 0.125 | 0.13 | 0.17 | 0.20 |
| 652 | 0.183 | 0.365 | 0.146 | 0.345 | 0.117 | 0.128 | 0.14 | 0.17 | 0.21 |
| 626 | 0.184 | 0.374 | 0.141 | 0.357 | 0.112 | 0.131 | 0.15 | 0.18 | 0.22 |
| 600 | 0.186 | 0.382 | 0.138 | 0.367 | 0.107 | 0.133 | 0.15 | 0.19 | 0.22 |
| 574 | 0.187 | 0.390 | 0.134 | 0.377 | 0.104 | 0.135 | 0.16 | 0.19 | 0.23 |
| 548 | 0.188 | 0.398 | 0.131 | 0.386 | 0.100 | 0.138 | 0.17 | 0.20 | 0.24 |
| 520 | 0.192 | 0.406 | 0.130 | 0.398 | 0.098 | 0.142 | 0.17 | 0.21 | 0.24 |
| 495 | 0.194 | 0.414 | 0.128 | 0.409 | 0.095 | 0.147 | 0.18 | 0.21 | 0.25 |
| 469 | 0.199 | 0.423 | 0.130 | 0.422 | 0.096 | 0.154 | 0.19 | 0.22 | 0.26 |
| 450 | 0.201 | 0.428 | 0.130 | 0.431 | 0.096 | 0.157 | 0.19 | 0.22 | 0.27 |
| 417 | 0.207 | 0.437 | 0.132 | 0.445 | 0.096 | 0.163 | 0.20 | 0.23 | 0.28 |
| 390 | 0.210 | 0.444 | 0.131 | 0.458 | 0.096 | 0.169 | 0.20 | 0.24 | 0.29 |
| 340 | 0.216 | 0.453 | 0.130 | 0.480 | 0.097 | 0.175 | 0.21 | 0.25 | 0.30 |
| 300 | 0.220 | 0.456 | 0.132 | 0.497 | 0.097 | 0.179 | 0.22 | 0.26 | 0.31 |
| 260 | 0.224 | 0.460 | 0.130 | 0.514 | 0.098 | 0.183 | 0.23 | 0.27 | 0.32 |
| 225 | 0.229 | 0.461 | 0.131 | 0.530 | 0.100 | 0.186 | 0.24 | 0.27 | 0.33 |
| 195 | 0.232 | 0.462 | 0.133 | 0.543 | 0.102 | 0.187 | 0.24 | 0.28 | 0.34 |
| 170 | 0.234 | 0.462 | 0.130 | 0.553 | 0.103 | 0.188 | 0.24 | 0.28 | 0.34 |
| 145 | 0.238 | 0.461 | 0.127 | 0.563 | 0.105 | 0.189 | 0.25 | 0.29 | 0.35 |
| 125 | 0.240 | 0.461 | 0.124 | 0.568 | 0.106 | 0.189 | 0.25 | 0.29 | 0.35 |
| 105 | 0.242 | 0.459 | 0.120 | 0.573 | 0.107 | 0.189 | 0.25 | 0.29 | 0.35 |
| 90 | 0.243 | 0.458 | 0.117 | 0.580 | 0.108 | 0.189 | 0.25 | 0.30 | 0.36 |
| 75 | 0.244 | 0.458 | 0.117 | 0.583 | 0.109 | 0.190 | 0.25 | 0.30 | 0.36 |
| 62 | 0.245 | 0.457 | 0.116 | 0.586 | 0.110 | 0.190 | 0.26 | 0.30 | 0.36 |
| 50 | 0.245 | 0.455 | 0.115 | 0.588 | 0.110 | 0.190 | 0.26 | 0.30 | 0.36 |
| 40 | 0.245 | 0.454 | 0.114 | 0.589 | 0.111 | 0.190 | 0.26 | 0.30 | 0.36 |

The three sizes side by side, as 6×6×6 / 8×8×8 / 12×12×12 cells, with about 2667 / 864 / 108 kept sweeps at each temperature. A larger box whose energy stays above a smaller one's may have fallen out of equilibrium, and its entropy is then too high
| T (K) | Energy (meV/atom) | Heat capacity (k per shared site) | Strongest wave of V/Nb/Sb/Ta |
| --- | --- | --- | --- |
| 40000 | 23.22 / 23.15 / 23.12 | 0.00 / 0.00 / 0.00 | 0.03 / 0.01 / 0.00 |
| 16000 | 22.35 / 22.22 / 22.18 | 0.01 / 0.01 / 0.01 | 0.03 / 0.01 / 0.00 |
| 9000 | 21.12 / 20.97 / 20.89 | 0.02 / 0.02 / 0.02 | 0.03 / 0.01 / 0.00 |
| 6000 | 19.68 / 19.41 / 19.32 | 0.04 / 0.05 / 0.05 | 0.03 / 0.01 / 0.00 |
| 4000 | 17.13 / 16.59 / 16.14 | 0.12 / 0.15 / 0.16 | 0.03 / 0.02 / 0.01 |
| 3000 | 14.03 / 11.97 / 8.30 | 0.27 / 0.43 / 0.47 | 0.04 / 0.04 / 0.05 |
| 2400 | 10.41 / 6.94 / 2.48 | 0.43 / 0.47 / 0.39 | 0.07 / 0.07 / 0.08 |
| 2000 | 7.39 / 3.53 / −0.49 | 0.43 / 0.45 / 0.34 | 0.09 / 0.10 / 0.09 |
| 1700 | 5.16 / 1.32 / −2.43 | 0.44 / 0.42 / 0.30 | 0.11 / 0.10 / 0.10 |
| 1450 | 3.12 / −0.33 / −3.65 | 0.45 / 0.37 / 0.24 | 0.13 / 0.10 / 0.10 |
| 1200 | 1.37 / −1.78 / −4.97 | 0.35 / 0.32 / 0.24 | 0.15 / 0.11 / 0.11 |
| 1050 | 0.44 / −2.65 / −5.72 | 0.33 / 0.30 / 0.25 | 0.16 / 0.11 / 0.11 |
| 900 | −0.48 / −3.51 / −6.53 | 0.38 / 0.33 / 0.31 | 0.15 / 0.11 / 0.12 |
| 780 | −1.26 / −4.30 / −7.30 | 0.43 / 0.39 / 0.37 | 0.16 / 0.11 / 0.12 |
| 680 | −2.07 / −5.02 / −8.19 | 0.49 / 0.47 / 0.43 | 0.16 / 0.11 / 0.13 |
| 652 | −2.30 / −5.29 / −8.43 | 0.47 / 0.47 / 0.38 | 0.16 / 0.11 / 0.13 |
| 626 | −2.53 / −5.54 / −8.65 | 0.47 / 0.47 / 0.41 | 0.16 / 0.12 / 0.13 |
| 600 | −2.73 / −5.74 / −8.85 | 0.46 / 0.46 / 0.40 | 0.17 / 0.12 / 0.13 |
| 574 | −2.97 / −5.96 / −9.02 | 0.51 / 0.47 / 0.39 | 0.17 / 0.12 / 0.14 |
| 548 | −3.20 / −6.19 / −9.20 | 0.54 / 0.44 / 0.34 | 0.17 / 0.12 / 0.14 |
| 520 | −3.41 / −6.43 / −9.40 | 0.55 / 0.49 / 0.35 | 0.18 / 0.13 / 0.14 |
| 495 | −3.70 / −6.61 / −9.57 | 0.57 / 0.47 / 0.35 | 0.18 / 0.14 / 0.15 |
| 469 | −3.95 / −6.78 / −9.75 | 0.54 / 0.45 / 0.33 | 0.19 / 0.14 / 0.15 |
| 450 | −4.13 / −6.95 / −9.87 | 0.51 / 0.40 / 0.31 | 0.19 / 0.15 / 0.16 |
| 417 | −4.46 / −7.18 / −10.08 | 0.48 / 0.41 / 0.31 | 0.20 / 0.16 / 0.16 |
| 390 | −4.66 / −7.37 / −10.23 | 0.43 / 0.35 / 0.31 | 0.20 / 0.17 / 0.17 |
| 340 | −5.05 / −7.66 / −10.51 | 0.31 / 0.34 / 0.18 | 0.21 / 0.18 / 0.17 |
| 300 | −5.25 / −7.96 / −10.70 | 0.28 / 0.38 / 0.17 | 0.22 / 0.19 / 0.18 |
| 260 | −5.39 / −8.22 / −10.87 | 0.30 / 0.29 / 0.16 | 0.22 / 0.19 / 0.18 |
| 225 | −5.56 / −8.42 / −11.05 | 0.19 / 0.22 / 0.14 | 0.22 / 0.19 / 0.19 |
| 195 | −5.65 / −8.54 / −11.16 | 0.14 / 0.14 / 0.11 | 0.23 / 0.20 / 0.19 |
| 170 | −5.73 / −8.60 / −11.24 | 0.13 / 0.13 / 0.10 | 0.23 / 0.20 / 0.19 |
| 145 | −5.78 / −8.66 / −11.33 | 0.09 / 0.08 / 0.07 | 0.23 / 0.20 / 0.19 |
| 125 | −5.82 / −8.68 / −11.37 | 0.07 / 0.07 / 0.08 | 0.23 / 0.20 / 0.19 |
| 105 | −5.85 / −8.70 / −11.41 | 0.05 / 0.05 / 0.06 | 0.24 / 0.20 / 0.19 |
| 90 | −5.85 / −8.71 / −11.44 | 0.04 / 0.04 / 0.05 | 0.24 / 0.20 / 0.19 |
| 75 | −5.86 / −8.73 / −11.46 | 0.02 / 0.03 / 0.04 | 0.24 / 0.20 / 0.19 |
| 62 | −5.87 / −8.74 / −11.48 | 0.02 / 0.03 / 0.02 | 0.24 / 0.20 / 0.19 |
| 50 | −5.87 / −8.74 / −11.49 | 0.02 / 0.02 / 0.02 | 0.24 / 0.20 / 0.19 |
| 40 | −5.87 / −8.74 / −11.49 | 0.01 / 0.01 / 0.01 | 0.24 / 0.20 / 0.19 |
